# A search under pressure: MgHg2B12O21

DFT here is VASP in r²SCAN+rVV10.

P1 at 15 GPa, as DFT relaxed it:
P1; a 5.765, b 5.889, c 8.506, α 95.5, β 105.0, γ 95.5
Mg 0.242 0.722 0.649
Hg 0.018 0.000 0.998
Hg 0.646 0.328 0.336
B 0.697 0.503 0.016
B 0.321 0.500 0.975
B 0.430 0.105 0.868
B 0.570 0.893 0.141
B 0.017 0.184 0.669
B 0.648 0.152 0.667
B 0.737 0.771 0.535
B 0.925 0.561 0.802
B 0.347 0.827 0.364
B 0.963 0.829 0.316
B 0.093 0.434 0.195
B 0.243 0.235 0.472
O 0.832 0.378 0.134
O 0.534 0.642 0.091
O 0.817 0.640 0.928
O 0.190 0.619 0.856
O 0.483 0.358 0.901
O 0.188 0.372 0.058
O 0.448 0.014 0.017
O 0.176 0.051 0.766
O 0.874 0.307 0.766
O 0.098 0.333 0.567
O 0.494 0.277 0.564
O 0.793 0.027 0.570
O 0.571 0.004 0.770
O 0.868 0.670 0.663
O 0.475 0.714 0.493
O 0.179 0.969 0.440
O 0.477 0.954 0.280
O 0.833 0.956 0.198
O 0.133 0.687 0.248
O 0.829 0.695 0.396
O 0.214 0.313 0.319
Mg has 7 O at 2.00–2.38 Å; Hg has 5 O at 2.26–2.45 Å; B has 4 O at 1.37–1.56 Å.

VASP's OSZICAR for P1 at 15 GPa, and the stress from its OUTCAR, to which the script adds a correction for the finite basis (the Pulay stress):
       N       E                     dE             d eps       ncg     rms          rms(c)
DAV:   1    -0.392883166001E+03   -0.39288E+03   -0.63739E+00  9112   0.170E+01    0.223E+00
DAV:   2    -0.392856246756E+03    0.26919E-01   -0.31464E-01 10832   0.398E+00    0.142E+00
DAV:   3    -0.392857982534E+03   -0.17358E-02   -0.10389E-01 11632   0.189E+00    0.522E-01
DAV:   4    -0.392856004002E+03    0.19785E-02   -0.13320E-02 11480   0.857E-01    0.305E-01
DAV:   5    -0.392856357539E+03   -0.35354E-03   -0.17731E-03 11376   0.221E-01    0.768E-02
DAV:   6    -0.392856295832E+03    0.61708E-04   -0.17398E-04 11336   0.125E-01    0.406E-02
DAV:   7    -0.392856310331E+03   -0.14500E-04   -0.79328E-05 10856   0.461E-02    0.163E-02
DAV:   8    -0.392856309425E+03    0.90612E-06   -0.56331E-06  5672   0.319E-02
   1 F= -.39285631E+03 E0= -.39285631E+03  d E =-.480690E-83
  in kB     146.45883   147.05344   146.97895     0.13365     0.00180    -0.16036
  external pressure =      146.83 kB  Pullay stress =        0.00 kB

P2 at 15 GPa, as DFT relaxed it:
P1; a 5.741, b 5.929, c 8.498, α 95.6, β 105.1, γ 94.9
Mg 0.033 0.990 0.988
Hg 0.327 0.666 0.666
Hg 0.658 0.340 0.344
B 0.696 0.510 0.018
B 0.316 0.493 0.982
B 0.423 0.106 0.874
B 0.578 0.899 0.138
B 0.013 0.174 0.671
B 0.649 0.154 0.674
B 0.756 0.774 0.530
B 0.912 0.560 0.800
B 0.356 0.836 0.352
B 0.974 0.835 0.302
B 0.096 0.434 0.192
B 0.239 0.226 0.467
O 0.833 0.387 0.136
O 0.529 0.642 0.095
O 0.809 0.649 0.927
O 0.178 0.622 0.868
O 0.478 0.360 0.905
O 0.182 0.351 0.056
O 0.427 0.007 0.018
O 0.169 0.054 0.778
O 0.871 0.309 0.767
O 0.079 0.305 0.557
O 0.488 0.273 0.570
O 0.791 0.021 0.579
O 0.588 0.019 0.789
O 0.848 0.654 0.656
O 0.489 0.712 0.473
O 0.190 0.974 0.422
O 0.506 0.967 0.284
O 0.843 0.953 0.175
O 0.146 0.695 0.230
O 0.852 0.707 0.393
O 0.222 0.333 0.325
Mg has 5 O at 2.17–2.24 Å; Hg has 4 or 6 O at 2.11–2.66 Å; B has 4 O at 1.36–1.55 Å.

VASP's OSZICAR for P2 at 15 GPa, and the stress from its OUTCAR, to which the script adds a correction for the finite basis (the Pulay stress):
       N       E                     dE             d eps       ncg     rms          rms(c)
DAV:   1    -0.392757417874E+03   -0.39276E+03   -0.63743E+00  9112   0.170E+01    0.224E+00
DAV:   2    -0.392729679707E+03    0.27738E-01   -0.31608E-01 10880   0.397E+00    0.141E+00
DAV:   3    -0.392731260303E+03   -0.15806E-02   -0.10221E-01 11592   0.188E+00    0.521E-01
DAV:   4    -0.392729492704E+03    0.17676E-02   -0.12820E-02 11456   0.833E-01    0.305E-01
DAV:   5    -0.392729847534E+03   -0.35483E-03   -0.16798E-03 11536   0.219E-01    0.796E-02
DAV:   6    -0.392729790557E+03    0.56977E-04   -0.17213E-04 11336   0.122E-01    0.411E-02
DAV:   7    -0.392729803954E+03   -0.13397E-04   -0.68920E-05 10232   0.419E-02    0.150E-02
DAV:   8    -0.392729803798E+03    0.15547E-06   -0.50552E-06  5664   0.295E-02
   1 F= -.39272980E+03 E0= -.39272980E+03  d E =-.303744E-14
  in kB     147.17121   146.61128   147.25997    -0.18478    -0.29181     0.24503
  external pressure =      147.01 kB  Pullay stress =        0.00 kB

P3 at 15 GPa, as DFT relaxed it:
P1; a 6.322, b 6.521, c 7.421, α 82.3, β 89.6, γ 61.3
Mg 0.727 0.308 0.924
Hg 0.353 0.962 0.271
Hg 0.023 0.630 0.605
B 0.932 0.477 0.304
B 0.542 0.525 0.497
B 0.165 0.474 0.037
B 0.361 0.355 0.337
B 0.604 0.144 0.644
B 0.218 0.186 0.829
B 0.820 0.150 0.362
B 0.027 0.023 0.668
B 0.274 0.795 0.969
B 0.865 0.868 0.154
B 0.494 0.811 0.699
B 0.698 0.682 0.998
O 0.098 0.727 0.041
O 0.162 0.320 0.399
O 0.341 0.567 0.385
O 0.936 0.469 0.099
O 0.850 0.088 0.181
O 0.375 0.324 0.151
O 0.553 0.378 0.667
O 0.760 0.401 0.375
O 0.834 0.987 0.738
O 0.007 0.232 0.724
O 0.600 0.143 0.439
O 0.535 0.742 0.524
O 0.032 0.999 0.478
O 0.218 0.032 0.992
O 0.432 0.063 0.711
O 0.510 0.625 0.050
O 0.672 0.897 0.040
O 0.268 0.808 0.764
O 0.211 0.399 0.863
O 0.710 0.651 0.809
O 0.874 0.716 0.318
Mg has 7 O at 2.09–2.50 Å; Hg has 6 or 7 O at 2.15–2.55 Å; B has 4 O at 1.40–1.61 Å.

VASP's OSZICAR for P3 at 15 GPa, and the stress from its OUTCAR, to which the script adds a correction for the finite basis (the Pulay stress):
       N       E                     dE             d eps       ncg     rms          rms(c)
DAV:   1    -0.391625009209E+03   -0.39163E+03   -0.62878E+00  9136   0.169E+01    0.221E+00
DAV:   2    -0.391604603361E+03    0.20406E-01   -0.33516E-01 10848   0.409E+00    0.146E+00
DAV:   3    -0.391606694937E+03   -0.20916E-02   -0.93656E-02 11832   0.183E+00    0.506E-01
DAV:   4    -0.391605091651E+03    0.16033E-02   -0.11217E-02 11496   0.782E-01    0.311E-01
DAV:   5    -0.391605448722E+03   -0.35707E-03   -0.15080E-03 11416   0.205E-01    0.824E-02
DAV:   6    -0.391605385997E+03    0.62724E-04   -0.22368E-04 11440   0.137E-01    0.417E-02
DAV:   7    -0.391605401272E+03   -0.15275E-04   -0.52299E-05  8248   0.327E-02    0.160E-02
DAV:   8    -0.391605401228E+03    0.44351E-07   -0.41768E-06  5616   0.261E-02
   1 F= -.39160540E+03 E0= -.39160540E+03  d E =-.309379E-62
  in kB     146.67429   146.59089   147.41730    -0.53644     0.21422    -0.33231
  external pressure =      146.89 kB  Pullay stress =        0.00 kB

HgB4O7 at 15 GPa, as DFT relaxed it:
Pmn21; a 10.321, b 4.263, c 4.085, α 90.0, β 90.0, γ 90.0
Hg 2a 0.500 0.303 0.563
B 4b 0.119 0.173 0.592
B 4b 0.750 0.323 0.075
O 4b 0.868 0.214 0.940
O 4b 0.134 0.847 0.512
O 4b 0.228 0.357 0.437
O 2a 0.000 0.295 0.481
Hg has 11 O at 2.39–2.86 Å; B has 4 O at 1.41–1.51 Å.

VASP's OSZICAR for HgB4O7 at 15 GPa, and the stress from its OUTCAR, to which the script adds a correction for the finite basis (the Pulay stress):
       N       E                     dE             d eps       ncg     rms          rms(c)
DAV:   1    -0.289485606643E+03   -0.28949E+03   -0.43234E+00  8216   0.165E+01    0.209E+00
DAV:   2    -0.289469829994E+03    0.15777E-01   -0.22195E-01 10288   0.396E+00    0.140E+00
DAV:   3    -0.289471992814E+03   -0.21628E-02   -0.64014E-02 10208   0.181E+00    0.417E-01
DAV:   4    -0.289470654835E+03    0.13380E-02   -0.89009E-03 10360   0.869E-01    0.242E-01
DAV:   5    -0.289470862747E+03   -0.20791E-03   -0.88796E-04  9760   0.174E-01    0.377E-02
DAV:   6    -0.289470856410E+03    0.63372E-05   -0.49566E-05  9640   0.765E-02
   1 F= -.28947086E+03 E0= -.28947086E+03  d E =-.908700E-20
  in kB     146.65537   146.34284   147.00542     0.00000     0.00000     0.00000
  external pressure =      146.67 kB  Pullay stress =        0.00 kB

MgB4O7 at 15 GPa, as DFT relaxed it:
Cmcm; a 10.633, b 6.338, c 5.032, α 90.0, β 90.0, γ 90.0
Mg 4c 0.000 0.264 0.250
B 8e 0.297 0.500 0.000
B 8g 0.117 0.310 0.750
O 4c 0.000 0.426 0.750
O 16h 0.873 0.816 0.483
O 8g 0.781 0.481 0.750
Mg has 5 O at 1.96–1.97 Å; B has 4 O at 1.42–1.53 Å.

VASP's OSZICAR for MgB4O7 at 15 GPa, and the stress from its OUTCAR, to which the script adds a correction for the finite basis (the Pulay stress):
       N       E                     dE             d eps       ncg     rms          rms(c)
DAV:   1    -0.211945787954E+03   -0.21195E+03   -0.40728E+00  4584   0.194E+01    0.159E+00
DAV:   2    -0.211934871185E+03    0.10917E-01   -0.20955E-01  5480   0.523E+00    0.841E-01
DAV:   3    -0.211937615763E+03   -0.27446E-02   -0.48424E-02  5880   0.158E+00    0.372E-01
DAV:   4    -0.211937499379E+03    0.11638E-03   -0.68506E-03  5824   0.131E+00    0.181E-01
DAV:   5    -0.211937429991E+03    0.69388E-04   -0.15576E-03  5760   0.407E-01    0.426E-02
DAV:   6    -0.211937437810E+03   -0.78195E-05   -0.52043E-04  5984   0.178E-01    0.294E-02
DAV:   7    -0.211937441356E+03   -0.35453E-05   -0.65049E-05  5640   0.879E-02
   1 F= -.21193744E+03 E0= -.21193744E+03  d E =-.544216E-18
  in kB     148.02232   147.12910   147.16115     0.00000    -0.00000     0.00000
  external pressure =      147.44 kB  Pullay stress =        0.00 kB
